# A search for the whole electrode reaction for S2: K3TaNbRuO9

Its self-consistent runs, the preliminary ones and those for corrections included. Energies and band edges depend on the cutoff and k-points, and different programs and functionals share no zero
| Program | Functional | Cutoff (eV) | Cell | Å³/atom | k-points | Energy (eV) | Pressure (GPa) | Largest force (eV/Å) |
| --- | --- | --- | --- | --- | --- | --- | --- | --- |
| VASP | r2scan+rvv10 (spin) | 500 | K1Nb1O3 | 13.095 | 16 | −65.56003 |  | 0.2388 |
| VASP | r2scan+rvv10 | 600 | K1Nb1O3 | 12.877 | 12 | −65.57891 | 0.092 | 0.0191 |
| VASP | r2scan+rvv10 | 600 | K1Nb1O3 | 12.877 | 58 | −65.58123 | 0.087 | 0.0522 |
| VASP | r2scan+rvv10 (spin) | 500 | K4Ru4O12 | 12.959 | 8 | −230.00231 |  | 1.0168 |
| VASP | r2scan+rvv10 | 600 | K4Ru4O12 | 12.900 | 8 | −230.11108 | −0.011 | 0.0075 |
| VASP | r2scan+rvv10 | 600 | K4Ru4O12 | 12.900 | 21 | −230.07662 | 0.029 | 0.0884 |
| VASP | r2scan+rvv10 (spin) | 500 | K4Ru4O12 | 12.900 | 10 | −229.99069 |  | 0.1852 |
| VASP | r2scan+rvv10 | 500 | K4Ru4O12 | 12.900 | 10 | −229.99069 |  | 0.1873 |
| VASP | r2scan+rvv10 (spin) | 500 | K4Ru4O12 | 12.900 | 10 | −230.72428 |  | 1.0348 |
| VASP | r2scan+rvv10 (spin) | 500 | K4Ru4O12 | 12.900 | 10 | −230.32019 |  | 1.1472 |
| VASP | r2scan+rvv10 (spin) | 500 | K4Ru4O12 | 12.900 | 10 | −229.99069 |  | 0.1865 |
| VASP | r2scan+rvv10 (spin) | 500 | K8Ru8O24 | 12.900 | 16 | −460.47542 |  | 1.5211 |
| VASP | r2scan+rvv10 | 500 | K4Ru4O12 | 12.900 | 14 | −230.01980 |  | 0.0838 |
| VASP | r2scan+rvv10 (spin) | 500 | K8Ru8O24 | 12.900 | 16 | −460.03873 |  | 0.0813 |
| VASP | r2scan+rvv10 (spin) | 600 | K4Ru4O12 | 12.961 | 8 | −230.53245 | −0.061 | 0.0338 |
| VASP | r2scan+rvv10 (spin) | 600 | K4Ru4O12 | 12.995 | 6 | −230.86012 | −0.007 | 0.0162 |
| VASP | r2scan+rvv10 (spin) | 600 | K8Ru8O24 | 13.038 | 6 | −460.95816 | 0.028 | 0.0076 |
| VASP | r2scan+rvv10 (spin) | 500 | K1Ta1O3 | 12.738 | 10 | −91.10489 |  | 0.0000 |
| VASP | r2scan+rvv10 | 600 | K1Ta1O3 | 12.627 | 8 | −91.10720 | 0.061 | 0.0000 |
| VASP | r2scan+rvv10 | 600 | K1Ta1O3 | 12.627 | 28 | −91.11709 | 0.030 | 0.0000 |
| VASP | r2scan+rvv10 (spin) | 500 | Li2O1 | 7.961 | 16 | −19.90133 |  | 0.0000 |
| VASP | r2scan+rvv10 | 600 | Li2O1 | 7.968 | 10 | −19.90801 | 0.002 | 0.0000 |
| VASP | r2scan+rvv10 | 600 | Li2O1 | 7.968 | 35 | −19.90823 | 0.003 | 0.0000 |
| VASP | r2scan+rvv10 (spin) | 500 | Nb2Ru2Ta2 | 16.342 | 13 | −204.96760 |  | 0.4888 |
| VASP | r2scan+rvv10 | 600 | Nb2Ru2Ta2 | 16.193 | 17 | −205.09089 | −0.004 | 0.0046 |
| VASP | r2scan+rvv10 (spin) | 500 | Nb2Ru2Ta2 | 16.193 | 38 | −205.02694 |  | 0.0230 |
| VASP | r2scan+rvv10 | 500 | Nb2Ru2Ta2 | 16.193 | 38 | −205.02695 |  | 0.0245 |
| VASP | r2scan+rvv10 | 600 | Nb2Ru2Ta2 | 16.193 | 60 | −205.08463 | −0.259 | 0.0557 |
| VASP | r2scan+rvv10 (spin) | 500 | K1 | 78.046 | 8 | −8.09404 |  | 0.0000 |
| VASP | r2scan+rvv10 (spin) | 600 | K1 | 74.978 | 16 | −8.14688 | 0.006 | 0.0000 |
| VASP | r2scan+rvv10 (spin) | 600 | K1 | 75.106 | 16 | −8.14689 | 0.002 | 0.0000 |
| VASP | r2scan+rvv10 | 600 | K1 | 74.978 | 56 | −8.15328 | −0.002 | 0.0000 |
